# A search under pressure: Y2Ti3Pb3H30

DFT here is VASP in r²SCAN+rVV10.

S1 at 20 GPa, as DFT relaxed it:
P1; a 3.128, b 3.196, c 26.439, α 93.3, β 93.2, γ 90.1
Y 0.582 0.839 0.759
Y 0.133 0.389 0.866
Ti 0.747 0.001 0.102
Ti 0.676 0.931 0.954
Ti 0.211 0.466 0.028
H 0.415 0.785 0.509
H 0.458 0.332 0.591
H 0.062 0.311 0.527
H 0.554 0.698 0.529
H 0.945 0.707 0.587
H 0.081 0.841 0.573
H 0.731 0.485 0.068
H 0.694 0.448 0.991
H 0.638 0.894 0.875
H 0.109 0.865 0.815
H 0.608 0.364 0.813
H 0.083 0.340 0.761
H 0.194 0.949 0.992
H 0.229 0.983 0.064
H 0.659 0.415 0.920
H 0.159 0.914 0.919
H 0.903 0.637 0.468
H 0.911 0.178 0.511
H 0.458 0.827 0.634
H 0.643 0.785 0.651
H 0.436 0.307 0.698
H 0.076 0.408 0.648
H 0.576 0.216 0.571
H 0.455 0.194 0.436
H 0.056 0.815 0.706
H 0.264 0.018 0.138
H 0.682 0.310 0.699
H 0.004 0.207 0.636
H 0.440 0.236 0.464
H 0.014 0.803 0.456
Pb 0.789 0.542 0.189
Pb 0.874 0.624 0.367
Pb 0.331 0.079 0.278
Y has 12 or 14 H at 2.08–2.30 Å; Ti has 6 to 9 H at 1.81–2.09 Å; Pb has 0 or 4 H at 2.41–2.88 Å; H–H contacts of 0.73–0.77 Å; Ti–Ti contacts of 2.95–2.97 Å; Ti–Pb contacts of 2.81 Å.

VASP's OSZICAR for S1 at 20 GPa, and the stress from its OUTCAR, to which the script adds a correction for the finite basis (the Pulay stress):
       N       E                     dE             d eps       ncg     rms          rms(c)
DAV:   1    -0.362870738863E+03   -0.36287E+03   -0.26926E+01 43176   0.343E+01    0.109E+01
DAV:   2    -0.500251506113E+03   -0.13738E+03   -0.25948E+02 46848   0.114E+02    0.398E+01
DAV:   3    -0.356075953460E+03    0.14418E+03   -0.29012E+02 48480   0.524E+01    0.899E+00
DAV:   4    -0.357085698753E+03   -0.10097E+01   -0.14012E+01 44688   0.211E+01    0.508E+00
DAV:   5    -0.356975552226E+03    0.11015E+00   -0.15408E+00 46088   0.822E+00    0.390E+00
DAV:   6    -0.356881488252E+03    0.94064E-01   -0.63289E-01 46272   0.434E+00    0.316E+00
DAV:   7    -0.356818293050E+03    0.63195E-01   -0.11386E+00 45264   0.447E+00    0.268E+00
DAV:   8    -0.356637750663E+03    0.18054E+00   -0.23188E-01 45952   0.340E+00    0.168E+00
DAV:   9    -0.356552219609E+03    0.85531E-01   -0.75607E-02 45256   0.233E+00    0.116E+00
DAV:  10    -0.356534908444E+03    0.17311E-01   -0.38208E-02 44600   0.120E+00    0.903E-01
DAV:  11    -0.356523564038E+03    0.11344E-01   -0.78872E-03 44240   0.469E-01    0.742E-01
DAV:  12    -0.356505464012E+03    0.18100E-01   -0.69797E-03 44432   0.731E-01    0.487E-01
DAV:  13    -0.356488727269E+03    0.16737E-01   -0.13512E-02 42880   0.954E-01    0.185E-01
DAV:  14    -0.356489244724E+03   -0.51746E-03   -0.13103E-02 41184   0.355E-01    0.131E-01
DAV:  15    -0.356488622045E+03    0.62268E-03   -0.70192E-04 44112   0.218E-01    0.687E-02
DAV:  16    -0.356488204249E+03    0.41780E-03   -0.71000E-04 43504   0.206E-01    0.282E-02
DAV:  17    -0.356488286548E+03   -0.82299E-04   -0.87690E-04 33712   0.966E-02    0.154E-02
DAV:  18    -0.356488294140E+03   -0.75927E-05   -0.55466E-05 30712   0.438E-02
   1 F= -.35648829E+03 E0= -.35647358E+03  d E =-.294363E-01
  in kB     193.64502   193.74673   193.18907    -0.02860    -0.03936    -0.00394
  external pressure =      193.53 kB  Pullay stress =        0.00 kB

S2 at 20 GPa, as DFT relaxed it:
P1; a 3.128, b 3.196, c 26.442, α 86.8, β 87.0, γ 90.0
Y 0.214 0.898 0.242
Y 0.761 0.448 0.135
Ti 0.365 0.058 0.899
Ti 0.300 0.989 0.046
Ti 0.833 0.523 0.973
H 0.022 0.839 0.492
H 0.159 0.272 0.430
H 0.518 0.221 0.488
H 0.149 0.757 0.470
H 0.674 0.918 0.425
H 0.561 0.739 0.416
H 0.351 0.542 0.932
H 0.316 0.506 0.010
H 0.265 0.952 0.125
H 0.739 0.924 0.185
H 0.238 0.423 0.188
H 0.714 0.399 0.240
H 0.817 0.006 0.009
H 0.849 0.040 0.937
H 0.285 0.473 0.080
H 0.785 0.973 0.081
H 0.615 0.860 0.545
H 0.659 0.381 0.475
H 0.207 0.883 0.368
H 0.057 0.842 0.348
H 0.058 0.370 0.302
H 0.656 0.250 0.362
H 0.070 0.386 0.408
H 0.058 0.249 0.564
H 0.691 0.875 0.294
H 0.881 0.074 0.863
H 0.303 0.368 0.303
H 0.624 0.472 0.354
H 0.044 0.292 0.536
H 0.507 0.693 0.532
Pb 0.404 0.597 0.811
Pb 0.483 0.677 0.634
Pb 0.943 0.133 0.723
Y has 12 or 14 H at 2.08–2.30 Å; Ti has 6 to 9 H at 1.81–2.09 Å; Pb has 0 or 4 H at 2.41–2.89 Å; H–H contacts of 0.73–0.77 Å; Ti–Ti contacts of 2.96 Å; Ti–Pb contacts of 2.81 Å.

VASP's OSZICAR for S2 at 20 GPa, and the stress from its OUTCAR, to which the script adds a correction for the finite basis (the Pulay stress):
       N       E                     dE             d eps       ncg     rms          rms(c)
DAV:   1    -0.361264215539E+03   -0.36126E+03   -0.36183E+01 47625   0.261E+01    0.114E+01
DAV:   2    -0.457835197707E+03   -0.96571E+02   -0.53765E+02 53100   0.761E+01    0.476E+01
DAV:   3    -0.361758018663E+03    0.96077E+02   -0.43454E+02 50205   0.480E+01    0.181E+01
DAV:   4    -0.357415518224E+03    0.43425E+01   -0.27894E+01 47085   0.195E+01    0.696E+00
DAV:   5    -0.357130665949E+03    0.28485E+00   -0.79529E+00 49320   0.936E+00    0.554E+00
DAV:   6    -0.356803097515E+03    0.32757E+00   -0.25406E+00 46650   0.808E+00    0.372E+00
DAV:   7    -0.356586580088E+03    0.21652E+00   -0.64688E-01 48165   0.442E+00    0.217E+00
DAV:   8    -0.356497945958E+03    0.88634E-01   -0.18667E-01 48105   0.199E+00    0.120E+00
DAV:   9    -0.356488328075E+03    0.96179E-02   -0.49650E-02 47310   0.128E+00    0.821E-01
DAV:  10    -0.356481669722E+03    0.66584E-02   -0.28796E-02 51195   0.825E-01    0.489E-01
DAV:  11    -0.356483418165E+03   -0.17484E-02   -0.12109E-02 45570   0.976E-01    0.327E-01
DAV:  12    -0.356481798975E+03    0.16192E-02   -0.10039E-02 46440   0.470E-01    0.144E-01
DAV:  13    -0.356481852051E+03   -0.53076E-04   -0.14947E-03 40545   0.158E-01    0.135E-01
DAV:  14    -0.356481836209E+03    0.15843E-04   -0.16151E-04 45855   0.793E-02    0.931E-02
DAV:  15    -0.356481830178E+03    0.60310E-05   -0.70883E-05 27585   0.361E-02
   1 F= -.35648183E+03 E0= -.35646697E+03  d E =-.297164E-01
  in kB     193.86433   193.94073   193.32572    -0.07205    -0.23285    -0.06963
  external pressure =      193.71 kB  Pullay stress =        0.00 kB

S10 at 20 GPa, as DFT relaxed it:
P1; a 3.096, b 3.121, c 27.521, α 86.8, β 88.6, γ 90.0
Y 0.290 0.339 0.734
Y 0.767 0.788 0.836
Ti 0.734 0.709 0.998
Ti 0.248 0.246 0.923
Ti 0.229 0.172 0.074
H 0.765 0.015 0.491
H 0.237 0.973 0.570
H 0.245 0.368 0.508
H 0.870 0.874 0.510
H 0.871 0.487 0.567
H 0.731 0.346 0.554
H 0.720 0.157 0.108
H 0.734 0.191 0.035
H 0.256 0.763 0.888
H 0.778 0.312 0.788
H 0.278 0.813 0.786
H 0.789 0.838 0.737
H 0.224 0.691 0.035
H 0.307 0.657 0.104
H 0.741 0.227 0.961
H 0.242 0.728 0.961
H 0.909 0.535 0.451
H 0.385 0.518 0.494
H 0.365 0.432 0.612
H 0.201 0.348 0.630
H 0.174 0.866 0.676
H 0.817 0.776 0.626
H 0.362 0.855 0.552
H 0.306 0.987 0.446
H 0.801 0.364 0.683
H 0.756 0.264 0.887
H 0.423 0.867 0.675
H 0.754 0.987 0.615
H 0.346 0.973 0.419
H 0.743 0.408 0.439
Pb 0.391 0.088 0.265
Pb 0.976 0.634 0.172
Pb 0.882 0.545 0.353
Y has 8 or 14 H at 2.06–2.28 Å; Ti has 8 H at 1.79–1.89 Å; Pb has 0 to 5 H at 2.11–2.90 Å; H–H contacts of 0.73–0.77 Å; Ti–Ti contacts of 3.00–3.04 Å.

VASP's OSZICAR for S10 at 20 GPa, and the stress from its OUTCAR, to which the script adds a correction for the finite basis (the Pulay stress):
       N       E                     dE             d eps       ncg     rms          rms(c)
DAV:   1    -0.364810488065E+03   -0.36481E+03   -0.31651E+01 47624   0.527E+01    0.168E+01
DAV:   2    -0.566475317521E+03   -0.20166E+03   -0.56505E+02 49968   0.150E+02    0.623E+01
DAV:   3    -0.366209167439E+03    0.20027E+03   -0.49114E+02 50632   0.739E+01    0.196E+01
DAV:   4    -0.359453868400E+03    0.67553E+01   -0.53465E+01 49416   0.317E+01    0.125E+01
DAV:   5    -0.358725595279E+03    0.72827E+00   -0.16781E+01 51128   0.173E+01    0.882E+00
DAV:   6    -0.358367926350E+03    0.35767E+00   -0.77205E+00 51712   0.829E+00    0.886E+00
DAV:   7    -0.357613790390E+03    0.75414E+00   -0.30458E+00 50424   0.666E+00    0.626E+00
DAV:   8    -0.356776011044E+03    0.83778E+00   -0.11792E+00 48304   0.729E+00    0.351E+00
DAV:   9    -0.356472480325E+03    0.30353E+00   -0.41710E-01 50424   0.401E+00    0.166E+00
DAV:  10    -0.356481132935E+03   -0.86526E-02   -0.10483E-01 47608   0.191E+00    0.201E+00
DAV:  11    -0.356498056093E+03   -0.16923E-01   -0.19092E-02 44976   0.814E-01    0.205E+00
DAV:  12    -0.356337136226E+03    0.16092E+00   -0.63880E-02 49744   0.250E+00    0.144E+00
DAV:  13    -0.356280903233E+03    0.56233E-01   -0.97850E-02 46400   0.167E+00    0.996E-01
DAV:  14    -0.356279394352E+03    0.15089E-02   -0.30447E-02 44632   0.620E-01    0.873E-01
DAV:  15    -0.356275954497E+03    0.34399E-02   -0.24266E-03 47952   0.281E-01    0.780E-01
DAV:  16    -0.356267254385E+03    0.87001E-02   -0.56697E-03 47536   0.605E-01    0.592E-01
DAV:  17    -0.356261764442E+03    0.54899E-02   -0.16582E-02 43192   0.934E-01    0.330E-01
DAV:  18    -0.356260578108E+03    0.11863E-02   -0.11294E-02 45256   0.437E-01    0.197E-01
DAV:  19    -0.356261333642E+03   -0.75553E-03   -0.31110E-03 45720   0.258E-01    0.147E-01
DAV:  20    -0.356260715461E+03    0.61818E-03   -0.22944E-03 41680   0.168E-01    0.714E-02
DAV:  21    -0.356260497455E+03    0.21801E-03   -0.74861E-04 44120   0.114E-01    0.334E-02
DAV:  22    -0.356260534066E+03   -0.36612E-04   -0.26293E-04 37352   0.685E-02    0.278E-02
DAV:  23    -0.356260531826E+03    0.22405E-05   -0.10900E-04 29376   0.664E-02
   1 F= -.35626053E+03 E0= -.35624272E+03  d E =-.356211E-01
  in kB     195.02138   199.49680   189.62550    -0.04936    -0.09280     0.73112
  external pressure =      194.71 kB  Pullay stress =        0.00 kB

Pb at 20 GPa, as DFT relaxed it:
Fm-3m; a 4.585, b 4.585, c 4.585, α 90.0, β 90.0, γ 90.0
Pb 4b 0.500 0.000 0.000
Pb has 12 neighbours at 3.24 Å.

VASP's OSZICAR for Pb at 20 GPa, and the stress from its OUTCAR, to which the script adds a correction for the finite basis (the Pulay stress):
       N       E                     dE             d eps       ncg     rms          rms(c)
DAV:   1    -0.552468109698E+02   -0.55247E+02   -0.19537E-01  5200   0.676E+00    0.353E-01
DAV:   2    -0.552414006275E+02    0.54103E-02   -0.10897E-02  5392   0.160E+00    0.125E-01
DAV:   3    -0.552411335683E+02    0.26706E-03   -0.21738E-03  5680   0.690E-01    0.404E-02
DAV:   4    -0.552412274143E+02   -0.93846E-04   -0.20742E-04  5696   0.733E-02    0.693E-03
DAV:   5    -0.552412308295E+02   -0.34153E-05   -0.23755E-06  5392   0.138E-02    0.349E-03
DAV:   6    -0.552412350894E+02   -0.42598E-05   -0.11220E-06  5728   0.428E-03    0.839E-04
DAV:   7    -0.552412354733E+02   -0.38386E-06   -0.42851E-08  3888   0.225E-03    0.131E-04
DAV:   8    -0.552412353342E+02    0.13905E-06   -0.71219E-09  2848   0.484E-04
   1 F= -.55241235E+02 E0= -.55239189E+02  d E =-.409229E-02
  in kB     195.68114   195.68114   195.68114     0.00000     0.00000     0.00000
  external pressure =      195.68 kB  Pullay stress =        0.00 kB

TiH2 at 20 GPa, as DFT relaxed it:
I4/mmm; a 3.097, b 3.097, c 3.959, α 90.0, β 90.0, γ 90.0
Ti 2b 0.000 0.000 0.500
H 4d 0.000 0.500 0.250
Ti has 8 H at 1.84 Å; Ti–Ti contacts of 2.95 Å.

VASP's OSZICAR for TiH2 at 20 GPa, and the stress from its OUTCAR, to which the script adds a correction for the finite basis (the Pulay stress):
       N       E                     dE             d eps       ncg     rms          rms(c)
DAV:   1    -0.233104198559E+02   -0.23310E+02   -0.22624E-01 48040   0.622E+00    0.462E-01
DAV:   2    -0.233090875728E+02    0.13323E-02   -0.41606E-03 50688   0.155E+00    0.193E-01
DAV:   3    -0.233093241350E+02   -0.23656E-03   -0.52238E-04 50704   0.260E-01    0.948E-02
DAV:   4    -0.233095019586E+02   -0.17782E-03   -0.18380E-04 49584   0.147E-01    0.147E-02
DAV:   5    -0.233095063318E+02   -0.43731E-05   -0.75020E-06 49780   0.498E-02    0.531E-03
DAV:   6    -0.233095066021E+02   -0.27033E-06   -0.27253E-07 26820   0.123E-02
   1 F= -.23309507E+02 E0= -.23307874E+02  d E =-.326580E-02
  in kB     182.35510   182.35510   177.86742     0.00000     0.00000     0.00000
  external pressure =      180.86 kB  Pullay stress =        0.00 kB

YH3 at 20 GPa, as DFT relaxed it:
Pmmn (origin choice 1); a 3.554, b 4.576, c 3.667, α 90.0, β 90.0, γ 90.0
Y 2a 0.000 0.000 0.285
H 2b 0.500 0.000 0.655
H 4e 0.000 0.752 0.803
Y has 12 H at 2.10–2.30 Å.

VASP's OSZICAR for YH3 at 20 GPa, and the stress from its OUTCAR, to which the script adds a correction for the finite basis (the Pulay stress):
       N       E                     dE             d eps       ncg     rms          rms(c)
DAV:   1    -0.655169446302E+02   -0.65517E+02   -0.63787E-01  3104   0.531E+00    0.124E+00
DAV:   2    -0.655186959674E+02   -0.17513E-02   -0.11737E-02  4320   0.689E-01    0.102E+00
DAV:   3    -0.655181461348E+02    0.54983E-03   -0.48531E-03  4064   0.388E-01    0.144E-01
DAV:   4    -0.655180292145E+02    0.11692E-03   -0.15960E-04  3504   0.829E-02    0.137E-01
DAV:   5    -0.655180515289E+02   -0.22314E-04   -0.45630E-05  3776   0.418E-02    0.747E-02
DAV:   6    -0.655180479023E+02    0.36267E-05   -0.43677E-06  3376   0.147E-02    0.232E-02
DAV:   7    -0.655180466804E+02    0.12219E-05   -0.10594E-06  2112   0.601E-03
   1 F= -.65518047E+02 E0= -.65518047E+02  d E =-.165248E-12
  in kB     195.40897   192.76603   195.31032     0.00000     0.00000     0.00000
  external pressure =      194.50 kB  Pullay stress =        0.00 kB

H at 20 GPa, as DFT relaxed it:
Cmce; a 3.221, b 3.178, c 3.208, α 90.0, β 90.0, γ 90.0
H 8f 0.500 0.583 0.579
H–H contacts of 0.73 Å.

VASP's OSZICAR for H at 20 GPa, and the stress from its OUTCAR, to which the script adds a correction for the finite basis (the Pulay stress):
       N       E                     dE             d eps       ncg     rms          rms(c)
DAV:   1    -0.129628376199E+02   -0.12963E+02   -0.15681E-01 12392   0.181E+00    0.143E-01
DAV:   2    -0.129632302680E+02   -0.39265E-03   -0.82197E-04 16856   0.164E-01    0.873E-02
DAV:   3    -0.129633573251E+02   -0.12706E-03   -0.20847E-04 12784   0.756E-02    0.989E-03
DAV:   4    -0.129633569892E+02    0.33589E-06   -0.90025E-07 16848   0.510E-03    0.695E-03
DAV:   5    -0.129633564467E+02    0.54247E-06   -0.97423E-07 13352   0.444E-03
   1 F= -.12963356E+02 E0= -.12963356E+02  d E =-.132802E-17
  in kB     189.73399   189.99870   189.73197     0.00000    -0.00000     0.00000
  external pressure =      189.82 kB  Pullay stress =        0.00 kB
